# A search for the whole electrode reaction for S1: MnAg2B12O21

Its self-consistent runs, the preliminary ones and those for corrections included. Energies and band edges depend on the cutoff and k-points, and different programs and functionals share no zero
| Program | Functional | Cutoff (eV) | Cell | Å³/atom | k-points | Energy (eV) | Pressure (GPa) | Largest force (eV/Å) |
| --- | --- | --- | --- | --- | --- | --- | --- | --- |
| VASP | r2scan+rvv10 (spin) | 500 | B6O9 | 9.215 | 12 | −134.32141 |  | 0.0608 |
| VASP | r2scan+rvv10 | 600 | B6O9 | 8.861 | 7 | −134.36670 | −0.094 | 0.0182 |
| VASP | r2scan+rvv10 | 600 | B6O9 | 8.861 | 28 | −134.36687 | −0.128 | 0.0183 |
| VASP | r2scan+rvv10 (spin) | 500 | Mn2O4 | 9.216 | 24 | −67.52365 |  | 0.0808 |
| VASP | r2scan+rvv10 (spin) | 600 | Mn2O4 | 9.145 | 24 | −67.55967 | 0.190 | 0.0027 |
| VASP | r2scan+rvv10 (spin) | 600 | Mn2O4 | 9.145 | 84 | −67.56318 | 0.190 | 0.0009 |
| VASP | r2scan+rvv10 | 500 | Mn2O4 | 9.145 | 36 | −64.30268 |  | 0.3755 |
| VASP | r2scan+rvv10 (spin) | 500 | Mn2O4 | 9.145 | 36 | −67.52875 |  | 0.0042 |
| VASP | r2scan+rvv10 (spin) | 500 | Mn2O4 | 9.145 | 36 | −67.63208 |  | 0.0850 |
| VASP | r2scan+rvv10 (spin) | 500 | Mn4O8 | 9.145 | 20 | −135.22481 |  | 0.2876 |
| VASP | r2scan+rvv10 (spin) | 500 | Mn2O4 | 9.145 | 40 | −67.52808 |  | 0.0040 |
| VASP | r2scan+rvv10 (spin) | 500 | Mn4O8 | 9.145 | 30 | −135.19733 |  | 0.1274 |
| VASP | r2scan+rvv10 (spin) | 500 | Mn2O4 | 9.145 | 39 | −67.52843 |  | 0.0042 |
| VASP | r2scan+rvv10 (spin) | 500 | Mn4O8 | 9.145 | 26 | −135.25944 |  | 0.0904 |
| VASP | r2scan+rvv10 (spin) | 500 | Mn4O8 | 9.145 | 36 | −135.24292 |  | 0.0985 |
| VASP | r2scan+rvv10 (spin) | 500 | Mn2O4 | 9.145 | 46 | −67.52791 |  | 0.0040 |
| VASP | r2scan+rvv10 (spin) | 600 | Mn4O8 | 9.107 | 8 | −135.30202 | 0.198 | 0.0148 |
| VASP | r2scan+rvv10 (spin) | 600 | Mn2O4 | 9.145 | 84 | −67.66625 | −1.633 | 0.0807 |
| VASP | r2scan+rvv10 (spin) | 500 | Ag4B12O20 | 9.296 | 8 | −357.52752 |  | 0.1297 |
| VASP | r2scan+rvv10 | 600 | Ag4B12O20 | 9.145 | 6 | −357.64772 | −0.019 | 0.0217 |
| VASP | r2scan+rvv10 | 600 | Ag4B12O20 | 9.145 | 20 | −357.65091 | −0.026 | 0.0213 |
| VASP | r2scan+rvv10 (spin) | 500 | Li16Ag10 | 16.644 | 4 | −255.78472 |  | 0.0268 |
| VASP | r2scan+rvv10 | 600 | Li16Ag10 | 16.288 | 4 | −256.07207 | 0.005 | 0.0150 |
| VASP | r2scan+rvv10 (spin) | 500 | Li16Ag10 | 16.288 | 8 | −255.66946 |  | 0.0608 |
| VASP | r2scan+rvv10 | 500 | Li16Ag10 | 16.288 | 8 | −255.66945 |  | 0.0631 |
| VASP | r2scan+rvv10 | 600 | Li16Ag10 | 16.288 | 10 | −255.95654 | 0.003 | 0.0563 |
| VASP | r2scan+rvv10 (spin) | 500 | Li8B7 | 10.120 | 10 | −87.21470 |  | 0.0824 |
| VASP | r2scan+rvv10 | 600 | Li8B7 | 10.092 | 14 | −87.23189 | 0.002 | 0.0067 |
| VASP | r2scan+rvv10 | 600 | Li8B7 | 10.092 | 42 | −87.24188 | −0.116 | 0.0066 |
| VASP | r2scan+rvv10 (spin) | 500 | Mn4B4 | 8.325 | 20 | −97.41902 |  | 0.1413 |
| VASP | r2scan+rvv10 (spin) | 600 | Mn4B4 | 8.321 | 30 | −97.45980 | 0.112 | 0.0031 |
| VASP | r2scan+rvv10 | 500 | Mn4B4 | 8.321 | 75 | −94.88914 |  | 0.4250 |
| VASP | r2scan+rvv10 (spin) | 500 | Mn4B4 | 8.321 | 75 | −97.41946 |  | 0.0258 |
| VASP | r2scan+rvv10 (spin) | 500 | Mn4B4 | 8.321 | 75 | −96.23990 |  | 0.5719 |
| VASP | r2scan+rvv10 (spin) | 500 | Mn4B4 | 8.321 | 75 | −96.55144 |  | 0.2802 |
| VASP | r2scan+rvv10 (spin) | 500 | Mn4B4 | 8.321 | 75 | −96.45895 |  | 0.2939 |
| VASP | r2scan+rvv10 (spin) | 500 | Mn8B8 | 8.321 | 63 | −192.90905 |  | 0.2928 |
| VASP | r2scan+rvv10 (spin) | 500 | Mn4B4 | 8.321 | 84 | −97.41586 |  | 0.0263 |
| VASP | r2scan+rvv10 (spin) | 500 | Mn8B8 | 8.321 | 63 | −193.70076 |  | 0.5464 |
| VASP | r2scan+rvv10 (spin) | 500 | Mn4B4 | 8.321 | 81 | −97.41830 |  | 0.0222 |
| VASP | r2scan+rvv10 (spin) | 500 | Mn8B8 | 8.321 | 63 | −192.76697 |  | 0.4170 |
| VASP | r2scan+rvv10 (spin) | 500 | Mn8B8 | 8.321 | 95 | −192.88329 |  | 0.4549 |
| VASP | r2scan+rvv10 (spin) | 500 | Mn4B4 | 8.321 | 80 | −97.41913 |  | 0.0167 |
| VASP | r2scan+rvv10 (spin) | 500 | Mn4B4 | 9.496 | 69 | −96.50847 |  | 0.2179 |
| VASP | r2scan+rvv10 (spin) | 500 | Mn4B4 | 9.496 | 69 | −95.75851 |  | 1.0912 |
| VASP | r2scan+rvv10 (spin) | 500 | Mn4B4 | 9.496 | 69 | −96.21898 |  | 0.7574 |
| VASP | r2scan+rvv10 (spin) | 600 | Mn4B4 | 8.321 | 126 | −97.46687 | −0.677 | 0.0274 |
| VASP | r2scan+rvv10 (spin) | 500 | Li2O1 | 7.961 | 16 | −19.90133 |  | 0.0000 |
| VASP | r2scan+rvv10 | 600 | Li2O1 | 7.968 | 10 | −19.90801 | 0.002 | 0.0000 |
| VASP | r2scan+rvv10 | 600 | Li2O1 | 7.968 | 35 | −19.90823 | 0.003 | 0.0000 |
